# Thermal expansion and heat capacity: K2Na2Ca10Ag3HgCl28, polymorph F2

The nominal charges in K2Na2Ca10Ag3HgCl28 are K +1, Na +1, Ca +2, Ag +1, Hg +1 and Cl -1.

Thermal expansion and heat capacity of polymorph F2, from harmonic phonons in the learned potential
Polymorph F2 is an ensemble of orderings. The values are for ordering F2-1 (P1, 46 atoms) and ordering F2-98 (P1, 46 atoms), which stand for 61% and 16% of its weight at 300 K, each for itself and for any uncalculated orderings that are assigned to it. Its values are their averages with those weights, scaled to add up to one, at every temperature, and a spread is their weighted standard deviation. Each is a periodic ordering, so disorder within a crystal isn't included.
| At 300 K | Value | Error bar | The bar covers | Spread among orderings |
| --- | --- | --- | --- | --- |
| Volume expansion, first order (10⁻⁶/K) | 44.7 | ±12.8 | supercell, mesh and strain; the two theories | 2.7 |
| Volume expansion, quasi-harmonic over volume (10⁻⁶/K) | 56.4 | ±12.4 | the two theories; the fit's range | 1.8 |
| Grüneisen parameter, αBV/Cv | 0.86 | ±0.25 | supercell, mesh and strain; the two theories | 0.01 |
| Cp (J/(K mol of atoms)) | 24.01 | ±0.17 | supercell, mesh and strain; the expansion's bar | 0.03 |
| Vibrational entropy (J/(K mol of atoms)) | 38.58 | ±0.02 | supercell, mesh and strain | 0.05 |
| Static bulk modulus (GPa) | 28.4 | ±0.1 | supercell, mesh and strain | 1.3 |
| Bulk modulus, quasi-harmonic over volume (GPa) | 25.1 | ±0.8 | the fit's range | 0.4 |
| Cp (J/(g K)) | 0.541 | ±0.004 | supercell, mesh and strain; the expansion's bar | 0.001 |
| Debye temperature of the hot limit, from the mean square frequency (K) | 309 | not calculated | nothing | 0 |

Linear expansion of ordering F2-1 at 300 K, to first order (10⁻⁶/K)
| Run | Along a | Along b | Along c | Least principal value | Middle | Greatest |
| --- | --- | --- | --- | --- | --- | --- |
| Main | 19.8 | 12.7 | 7.9 | −2.0 | 19.3 | 26.1 |
| Repeated with other settings | 12.9 | 13.8 | 28.1 | −9.2 | 12.0 | 46.6 |

Against temperature
| T (K) | Volume expansion, first order (10⁻⁶/K) | Volume expansion, quasi-harmonic over volume (10⁻⁶/K) | Cp, first order (J/(g K)) | Bulk modulus, quasi-harmonic over volume (GPa) |
| --- | --- | --- | --- | --- |
| 100 | 26.7 | 34.5 | 0.386 | 26.4 |
| 200 | 40.9 | 50.7 | 0.507 | 25.7 |
| 300 | 44.7 | 56.4 | 0.541 | 25.1 |
| 400 | 46.2 | 59.8 | 0.556 | 24.3 |
| 600 | 47.3 | 65.3 | 0.570 | 22.9 |

Sources of the error bar on the first-order volume expansion of ordering F2-1, added in quadrature
| Source | Arithmetic | Change (10⁻⁶/K) |
| --- | --- | --- |
| supercell, mesh and strain | 49.45 − 43.30 | 6.15 |
| the two theories | 57.32 − 43.30 | 14.02 |

Limits and warnings
Each error bar is the weighted mean of the orderings' own.
No bar covers anharmonicity beyond the quasi-harmonic level or the functional's error.
The two runs' linear values differ by over half of their range, so the anisotropy isn't resolved.
The potential has no spins, so magnetic order, its heat capacity and its coupling to the lattice are left out.
In ordering F2-1 61% of the rms force at 600 K isn't harmonic, so its values at that temperature and above are rough.
For Ag in ordering F2-1 57% of the rms force isn't harmonic at 300 K, so that element's motion is rough from there.
In ordering F2-98 46% of the rms force at 300 K isn't harmonic, so its values at that temperature and above are rough.
For Hg in ordering F2-98 51% of the rms force isn't harmonic at 100 K, so that element's motion is rough from there.
No separate long-range electric term is added to the phonons, so the splitting of longitudinal from transverse optical modes is missing at Γ and rough near it.
Values above room temperature assume that the phase survives. The electrons' heat capacity is left out.

Wall time and hardware
The relaxation and the phonons at rest, under strain and at each volume, with their tests, in the learned potential, for ordering F2-1 (46 atoms in the cell): 74 s on one H100 and 20 CPU cores, both shared with up to five other calculations.
The relaxation and the phonons at rest, under strain and at each volume, with their tests, in the learned potential, for ordering F2-98 (46 atoms in the cell): 114 s on one H100 and 20 CPU cores, both shared with up to five other calculations.


The route over volume fits a parabola to the phonons' free energy and entropy. On the same volumes, other polynomials give:
| T (K) | Fit | Volume expansion (10⁻⁶/K) | Bulk modulus (GPa) |
| --- | --- | --- | --- |
| 300 | Parabola, as above | 56.4 | 25.1 |
| 300 | Cubic | 52.8 | 26.8 |
| 300 | Quartic | 52.2 | 28.1 |
| 600 | Parabola, as above | 65.3 | 22.9 |
| 600 | Cubic | 56.7 | 28.5 |
| 600 | Quartic | 49.4 | 36.2 |
So these quasi-harmonic values hang on the fit's order, which no bar covers. The higher orders also follow the noise more, so they
  don't replace the parabola's.